# Thermal conductivity of the lattice: KLuBr4, polymorph S7

The nominal charges in KLuBr4 are K +1, Lu +3 and Br -1.

Thermal conductivity of the lattice of polymorph S7, from three-phonon and isotope scattering in the learned potential (phono3py, relaxation times, with the terms between branches)
| T (K) | Mean over directions (W/(m K)) | Share from coherence between branches |
| --- | --- | --- |
| 100 | 0.952 | 9% |
| 200 | 0.538 | 21% |
| 300 | 0.412 | 32% |
| 600 | 0.297 | 53% |
| 900 | 0.264 | 64% |

At 300 K, in W/(m K)
| Mean | Error bar | Along a | Along b | Along c | Mean with 30 nm grains |
| --- | --- | --- | --- | --- | --- |
| 0.41 | ±0.11 | 0.493 | 0.343 | 0.402 | 0.326 |

Sources of the error bar of S7, added in quadrature
| Source | Arithmetic | Change (W/(m K)) |
| --- | --- | --- |
| Mesh, carried on to an endless one | (0.412 − 0.375)/(∛(252/105) − 1) | 0.109 |
| Range of the constants | 0.377 − 0.375 | 0.002 |

Diffusivity κ/C and effusivity √(κC) of S7, from the mean conductivity and the harmonic heat capacity
| T (K) | κ (W/(m K)) | C (MJ/(m³ K)) | Diffusivity (mm²/s) | Effusivity (W √s/(m² K)) |
| --- | --- | --- | --- | --- |
| 100 | 0.952 | 0.982 | 0.969 | 970 |
| 300 | 0.412 | 1.17 | 0.351 | 690 |
| 600 | 0.297 | 1.19 | 0.249 | 600 |

The modes of S7 at 300 K, with medians weighted by the heat carried as particles
| Median frequency (THz) | Speed (km/s) | Lifetime (ps) | Mean free path (nm) |
| --- | --- | --- | --- |
| 0.4 | 1.38 | 7.0 | 10 |

Anharmonicity of S7
| T (K) | Width ÷ frequency, capped at 100%, mean by heat capacity | Heat capacity in overdamped modes | Anharmonic share of the rms force |
| --- | --- | --- | --- |
| 100 | 2.0% | 0.0% | 18% |
| 300 | 6.0% | 0.0% | 32% |
| 600 | 11.9% | 0.0% | 43% |

Limits and warnings
The bar is the mean's alone, and covers the mesh and the range of the third-order constants, but those constants weren't tested against DFT for S7. It doesn't cover the harmonic supercell's size, four-phonon scattering, the shift of frequencies with temperature or defects, which may matter more.
A screw axis or glide plane pairs bands on the zone's faces. Where the mesh has points there, their heat can be counted as coherence, so that share may be too high and the particle part too low. The total is hardly affected, but the figures for grains and free paths rest on the particle part.
With the force constants interpolated between the supercell's own wave vectors, S7 has imaginary modes down to 0.29i THz, which are left out of any sum that meets them. At q = (−1/24, 1/24, −5/12) in the conventional cell's reciprocal axes, interpolation gives 0.29i THz, and a supercell that holds that wave vector gives 0.29 THz. So that mode is an artefact of the interpolation.
In S7 43% of the rms force at 600 K isn't harmonic, so its values at that temperature and above are rough.
For K in S7 50% of the rms force isn't harmonic at 300 K, so that element's motion is rough from there.
No separate long-range electric term is added to the phonons, so the splitting of longitudinal from transverse optical modes is missing at Γ and rough near it.
The values are for a perfect crystal, and assume that the phase survives at each temperature.

Wall time and hardware
The test of anharmonicity, the third-order constants and phono3py's three runs, in the learned potential, for S7 (24 atoms in the cell): 330 s on one H100 and 20 CPU cores, both shared with up to five other calculations.


